# HSE06 under pressure for F1-1: Sr2SnB12O21

Its self-consistent runs, the preliminary ones and those for corrections included. Energies and band edges depend on the cutoff and k-points, and different programs and functionals share no zero. A gap that is reported also takes in k-points off these meshes
| Program | Functional | Cutoff (eV) | Cell | Å³/atom | k-points | Energy (eV) | Band edges on its mesh (eV) | Pressure (GPa) | Largest force (eV/Å) |
| --- | --- | --- | --- | --- | --- | --- | --- | --- | --- |
| Our DFT code | r2scan+rvv10 | 500 | Sr2Sn1B12O21 | 8.417 | 74 | −26997.44577 | 8.0924 13.1460 | −0.063 | 0.0005 |
| Our DFT code | r2scan+rvv10 | 500 | Sr2Sn1B12O21 | 8.502 | 74 | −26997.41294 | 7.9186 12.9904 | −1.729 | 0.0020 |
| Our DFT code | r2scan+rvv10 | 500 | Sr2Sn1B12O21 | 8.502 | 74 | −26997.41060 | 7.9269 12.9777 | −1.882 | 0.0014 |
| Our DFT code | r2scan+rvv10 | 500 | Sr2Sn1B12O21 | 8.502 | 74 | −26997.41224 | 7.9245 12.9439 | −1.561 | 0.0006 |
| Our DFT code | r2scan+rvv10 | 500 | Sr2Sn1B12O21 | 8.417 | 74 | −26997.42670 | 8.0939 13.1798 | 0.096 | 0.0011 |
| Our DFT code | r2scan+rvv10 | 500 | Sr2Sn1B12O21 | 8.417 | 74 | −26997.41902 | 8.1020 13.1511 | −0.171 | 0.0008 |
| Our DFT code | r2scan+rvv10 | 500 | Sr2Sn1B12O21 | 8.417 | 74 | −26997.41658 | 8.0995 13.1378 | −0.280 | 0.0018 |
| Our DFT code | r2scan+rvv10 | 500 | Sr2Sn1B12O21 | 8.251 | 74 | −26997.38391 | 8.4590 13.5065 | 3.431 | 0.0013 |
| Our DFT code | r2scan+rvv10 | 500 | Sr2Sn1B12O21 | 8.588 | 74 | −26997.38108 | 7.7462 12.8229 | −3.243 | 0.0010 |
| Our DFT code | r2scan+rvv10 | 500 | Sr2Sn1B12O21 | 8.251 | 74 | −26997.38391 | 8.4588 13.5065 | 3.439 | 0.0011 |
| Our DFT code | r2scan+rvv10 | 500 | Sr2Sn1B12O21 | 8.588 | 74 | −26997.38116 | 7.7468 12.8242 | −3.250 | 0.0009 |
| Our DFT code | hse06 | 500 | Sr2Sn1B12O21 | 8.417 | 10 | −26944.96077 | 7.4639 13.5291 |  |  |
| Our DFT code | r2scan+rvv10 | 500 | Sr2Sn1B12O21 | 8.251 | 21 | −26997.38389 | 8.4540 13.5465 |  |  |
| Our DFT code | r2scan+rvv10 | 500 | Sr2Sn1B12O21 | 8.417 | 19 | −26997.44582 | 8.0739 13.2544 |  |  |
| Our DFT code | r2scan+rvv10 | 500 | Sr2Sn1B12O21 | 8.588 | 19 | −26997.38114 | 7.7262 12.9323 |  |  |
| Our DFT code | hse06 | 500 | Sr2Sn1B12O21 | 8.251 | 10 | −26944.86562 | 7.8480 13.8926 |  |  |
| Our DFT code | hse06 | 500 | Sr2Sn1B12O21 | 8.417 | 10 | −26944.96661 | 7.4751 13.5366 |  |  |
| Our DFT code | hse06 | 500 | Sr2Sn1B12O21 | 8.588 | 10 | −26944.94372 | 7.1329 13.2178 |  |  |
